# Phonons of F1 in DFT: Si3SnHgSe9

Calculated with VASP (r²SCAN+rVV10) and phonopy.

## The displacements

| Run | Atom | Displacement (Å) | Energy above the undisplaced cell (meV) | Restoring force over displacement (eV/Å²) | Electronic steps |
| --- | --- | --- | --- | --- | --- |
| 1 | Si 1 | 0.0200 −0.0001 −0.0001 | 3.31 | 17.256 | 11 |
| 2 | Si 1 | 0.0095 0.0176 −0.0001 | 2.60 | 13.818 | 11 |
| 3 | Si 1 | −0.0035 −0.0026 0.0195 | 3.19 | 15.559 | 9 |
| 4 | Si 2 | 0.0200 −0.0001 −0.0001 | 2.99 | 14.940 | 9 |
| 5 | Si 2 | 0.0095 0.0176 −0.0001 | 3.36 | 16.363 | 11 |
| 6 | Si 2 | −0.0035 −0.0026 0.0195 | 3.00 | 15.858 | 11 |
| 7 | Si 5 | 0.0200 −0.0001 −0.0001 | 3.47 | 16.855 | 9 |
| 8 | Si 5 | 0.0095 0.0176 −0.0001 | 3.02 | 15.028 | 12 |
| 9 | Si 5 | −0.0035 −0.0026 0.0195 | 3.19 | 15.931 | 11 |
| 10 | Se 7 | 0.0200 −0.0001 −0.0001 | 0.50 | 3.297 | 9 |
| 11 | Se 7 | 0.0095 0.0176 −0.0001 | 2.24 | 10.556 | 9 |
| 12 | Se 7 | −0.0035 −0.0026 0.0195 | 2.13 | 12.429 | 12 |
| 13 | Se 9 | 0.0200 −0.0001 −0.0001 | 1.68 | 9.654 | 9 |
| 14 | Se 9 | 0.0095 0.0176 −0.0001 | 0.68 | 2.999 | 11 |
| 15 | Se 9 | −0.0035 −0.0026 0.0195 | 2.97 | 12.866 | 11 |
| 16 | Se 10 | 0.0200 −0.0001 −0.0001 | 0.84 | 4.973 | 11 |
| 17 | Se 10 | 0.0095 0.0176 −0.0001 | 1.37 | 6.244 | 9 |
| 18 | Se 10 | −0.0035 −0.0026 0.0195 | 2.35 | 11.876 | 9 |
| 19 | Se 13 | 0.0200 −0.0001 −0.0001 | 2.48 | 11.448 | 9 |
| 20 | Se 13 | 0.0095 0.0176 −0.0001 | 3.55 | 15.563 | 11 |
| 21 | Se 13 | −0.0035 −0.0026 0.0195 | 0.68 | 4.571 | 9 |
| 22 | Se 14 | 0.0200 −0.0001 −0.0001 | 0.86 | 4.533 | 9 |
| 23 | Se 14 | 0.0095 0.0176 −0.0001 | 1.55 | 6.699 | 9 |
| 24 | Se 14 | −0.0035 −0.0026 0.0195 | 0.80 | 5.896 | 11 |
| 25 | Se 17 | 0.0200 −0.0001 −0.0001 | 1.80 | 13.379 | 12 |
| 26 | Se 17 | 0.0095 0.0176 −0.0001 | 1.33 | 8.294 | 11 |
| 27 | Se 17 | −0.0035 −0.0026 0.0195 | 0.94 | 3.286 | 9 |
| 28 | Se 18 | 0.0200 −0.0001 −0.0001 | 2.28 | 9.931 | 9 |
| 29 | Se 18 | 0.0095 0.0176 −0.0001 | 0.53 | 2.499 | 11 |
| 30 | Se 18 | −0.0035 −0.0026 0.0195 | 1.74 | 9.629 | 12 |
| 31 | Se 19 | 0.0200 −0.0001 −0.0001 | 1.77 | 13.856 | 12 |
| 32 | Se 19 | 0.0095 0.0176 −0.0001 | 1.52 | 9.422 | 9 |
| 33 | Se 19 | −0.0035 −0.0026 0.0195 | 1.05 | 3.940 | 11 |
| 34 | Se 21 | 0.0200 −0.0001 −0.0001 | 2.42 | 10.320 | 12 |
| 35 | Se 21 | 0.0095 0.0176 −0.0001 | 3.95 | 15.637 | 11 |
| 36 | Se 21 | −0.0035 −0.0026 0.0195 | 0.51 | 4.296 | 9 |
| 37 | Sn 25 | 0.0200 −0.0001 −0.0001 | 2.09 | 10.200 | 11 |
| 38 | Sn 25 | 0.0095 0.0176 −0.0001 | 2.48 | 12.976 | 11 |
| 39 | Sn 25 | −0.0035 −0.0026 0.0195 | 2.57 | 11.908 | 11 |
| 40 | Hg 27 | 0.0200 −0.0001 −0.0001 | 1.67 | 7.038 | 11 |
| 41 | Hg 27 | 0.0095 0.0176 −0.0001 | 0.90 | 3.879 | 12 |
| 42 | Hg 27 | −0.0035 −0.0026 0.0195 | 0.48 | 2.995 | 12 |
| 43 | Si 1 | −0.0200 0.0001 0.0001 | 3.65 | 17.537 | 11 |
| 44 | Si 1 | −0.0095 −0.0176 0.0001 | 2.97 | 14.031 | 9 |
| 45 | Si 1 | 0.0035 0.0026 −0.0195 | 3.21 | 16.471 | 9 |
| 46 | Si 2 | −0.0200 0.0001 0.0001 | 2.95 | 14.768 | 9 |
| 47 | Si 2 | −0.0095 −0.0176 0.0001 | 3.15 | 16.166 | 11 |
| 48 | Si 2 | 0.0035 0.0026 −0.0195 | 3.15 | 14.899 | 11 |
| 49 | Si 5 | −0.0200 0.0001 0.0001 | 3.17 | 16.400 | 11 |
| 50 | Si 5 | −0.0095 −0.0176 0.0001 | 2.96 | 14.899 | 11 |
| 51 | Si 5 | 0.0035 0.0026 −0.0195 | 2.99 | 14.999 | 9 |
| 52 | Se 7 | −0.0200 0.0001 0.0001 | 0.82 | 3.323 | 11 |
| 53 | Se 7 | −0.0095 −0.0176 0.0001 | 1.91 | 10.194 | 9 |
| 54 | Se 7 | 0.0035 0.0026 −0.0195 | 3.01 | 13.291 | 9 |
| 55 | Se 9 | −0.0200 0.0001 0.0001 | 2.23 | 9.879 | 12 |
| 56 | Se 9 | −0.0095 −0.0176 0.0001 | 0.52 | 2.993 | 9 |
| 57 | Se 9 | 0.0035 0.0026 −0.0195 | 2.00 | 12.004 | 9 |
| 58 | Se 10 | −0.0200 0.0001 0.0001 | 1.15 | 4.955 | 12 |
| 59 | Se 10 | −0.0095 −0.0176 0.0001 | 1.18 | 6.573 | 12 |
| 60 | Se 10 | 0.0035 0.0026 −0.0195 | 2.58 | 12.793 | 12 |
| 61 | Se 13 | −0.0200 0.0001 0.0001 | 1.94 | 10.711 | 11 |
| 62 | Se 13 | −0.0095 −0.0176 0.0001 | 2.54 | 14.845 | 9 |
| 63 | Se 13 | 0.0035 0.0026 −0.0195 | 1.14 | 4.560 | 12 |
| 64 | Se 14 | −0.0200 0.0001 0.0001 | 0.94 | 4.479 | 9 |
| 65 | Se 14 | −0.0095 −0.0176 0.0001 | 1.09 | 6.492 | 11 |
| 66 | Se 14 | 0.0035 0.0026 −0.0195 | 1.60 | 6.082 | 11 |
| 67 | Se 17 | −0.0200 0.0001 0.0001 | 3.67 | 14.022 | 11 |
| 68 | Se 17 | −0.0095 −0.0176 0.0001 | 2.09 | 8.833 | 11 |
| 69 | Se 17 | 0.0035 0.0026 −0.0195 | 0.37 | 3.269 | 11 |
| 70 | Se 18 | −0.0200 0.0001 0.0001 | 1.62 | 9.574 | 9 |
| 71 | Se 18 | −0.0095 −0.0176 0.0001 | 0.47 | 2.481 | 9 |
| 72 | Se 18 | 0.0035 0.0026 −0.0195 | 2.23 | 10.265 | 11 |
| 73 | Se 19 | −0.0200 0.0001 0.0001 | 3.91 | 14.560 | 11 |
| 74 | Se 19 | −0.0095 −0.0176 0.0001 | 2.36 | 10.002 | 12 |
| 75 | Se 19 | 0.0035 0.0026 −0.0195 | 0.53 | 3.952 | 11 |
| 76 | Se 21 | −0.0200 0.0001 0.0001 | 1.59 | 9.678 | 11 |
| 77 | Se 21 | −0.0095 −0.0176 0.0001 | 2.16 | 14.887 | 11 |
| 78 | Se 21 | 0.0035 0.0026 −0.0195 | 1.21 | 4.312 | 12 |
| 79 | Sn 25 | −0.0200 0.0001 0.0001 | 2.03 | 10.384 | 11 |
| 80 | Sn 25 | −0.0095 −0.0176 0.0001 | 2.80 | 13.466 | 11 |
| 81 | Sn 25 | 0.0035 0.0026 −0.0195 | 2.29 | 12.374 | 11 |
| 82 | Hg 27 | −0.0200 0.0001 0.0001 | 1.15 | 7.031 | 11 |
| 83 | Hg 27 | −0.0095 −0.0176 0.0001 | 0.70 | 4.142 | 9 |
| 84 | Hg 27 | 0.0035 0.0026 −0.0195 | 0.73 | 3.053 | 11 |

## The run that the report quotes

```
DAV:   5    -0.464972866843E+03   -0.24901E-03   -0.38426E-03  2288   0.254E-01    0.129E-01
DAV:   6    -0.464972681588E+03    0.18525E-03   -0.67680E-04  2480   0.203E-01    0.479E-02
DAV:   7    -0.464972635578E+03    0.46010E-04   -0.15454E-04  2400   0.597E-02    0.364E-02
DAV:   8    -0.464972619976E+03    0.15602E-04   -0.23040E-05  2256   0.336E-02    0.187E-02
DAV:   9    -0.464972618887E+03    0.10893E-05   -0.37410E-06  1480   0.108E-02    0.429E-03
DAV:  10    -0.464972617188E+03    0.16986E-05   -0.73026E-07  1008   0.122E-02    0.965E-04
DAV:  11    -0.464972617149E+03    0.39327E-07   -0.38052E-07   968   0.130E-02
   1 F= -.46497262E+03 E0= -.46497262E+03  d E =-.983009E-26
```

```
  FREE ENERGIE OF THE ION-ELECTRON SYSTEM (eV)
  ---------------------------------------------------
  free  energy   TOTEN  =      -464.97261715 eV

  energy  without entropy=     -464.97261715  energy(sigma->0) =     -464.97261715
 POSITION                                       TOTAL-FORCE (eV/Angst)
 -----------------------------------------------------------------------------------
      5.88228      1.14684      8.48592         0.357913     -0.027461     -0.037610
      2.79832      3.72612     12.87845         0.004091      0.002375      0.007286
      2.57922      3.67535      6.63089        -0.007075     -0.002241     -0.001406
      5.68319      1.09595      2.23828         0.000985      0.007595     -0.004899
      3.46663      2.17750      9.73024        -0.035345      0.048891      0.027295
      5.01487      2.64458      5.38648         0.025752     -0.012211     -0.003204
      2.78002      1.66519     11.85020         0.008916     -0.019558      0.015422
      5.70148      3.15689      3.26652        -0.010546      0.014921     -0.025114
      6.65131      1.35943      6.33393        -0.042105     -0.006178      0.033436
      2.76224      3.33683     15.11752         0.006823     -0.010500     -0.000305
      1.83019      3.46265      8.78279        -0.009238      0.001454      0.020837
      5.71926      1.48525     -0.00079        -0.007915      0.010062     -0.003190
      2.92132      1.73918      5.47585        -0.015173     -0.020122      0.009359
      1.79122      3.00818      1.89672         0.002087     -0.013920      0.020282
      5.56018      3.08289      9.64087        -0.014996      0.024075     -0.002879
      6.69028      1.81390     13.22001        -0.003840      0.014797     -0.015485
     -0.08207     -0.18288      2.98683         0.045420     -0.004665     -0.007470
      8.38329      4.86309      5.72652        -0.016369      0.004700      0.010663
      4.70664      4.91414     12.50111         0.052317     -0.012134      0.000715
      0.09822     -0.04101      9.39020        -0.113557      0.068038     -0.040999
      3.85407      0.15012      8.76236        -0.159904     -0.114944      0.016350
      4.62743      4.67195      6.35436         0.016018      0.038857     -0.008262
      8.56357      5.00496     12.12989        -0.048363      0.000057      0.010966
      3.77486     -0.09206      2.61561        -0.052315      0.006048      0.005203
     -0.73014     -0.24037     11.80632         0.012171      0.009616     -0.031681
      9.21165      5.06245      3.31040         0.003552     -0.007065      0.005410
      4.74455      1.45636     15.02832        -0.012340      0.000449      0.003049
      3.73695      3.36572      0.08840         0.013038     -0.000937     -0.003768
 -----------------------------------------------------------------------------------
    total drift:                               -0.000116     -0.000101      0.000026
```

## Frequencies at the wave vectors that the supercell holds, in THz

Further known sources of error: the phonons' missing dipole–dipole term.
